# A swap for S4: KRb4Mg9Au4H27

Its self-consistent runs, the preliminary ones and those for corrections included. Energies and band edges depend on the cutoff and k-points, and different programs and functionals share no zero. A gap that is reported also takes in k-points off these meshes
| Program | Functional | Cutoff (eV) | Cell | Å³/atom | k-points | Energy (eV) | Band edges on its mesh (eV) | Pressure (GPa) | Largest force (eV/Å) |
| --- | --- | --- | --- | --- | --- | --- | --- | --- | --- |
| Our DFT code | r2scan+rvv10 | 500 | Rb4K1Mg9Au4H27 | 14.625 | 10 | −85063.45095 | 3.2826 6.0288 | 0.124 | 0.0314 |
| Our DFT code | r2scan+rvv10 | 500 | Rb4K1Mg9Au4H27 | 14.657 | 10 | −85063.45282 | 3.2741 6.0069 | −0.001 | 0.0015 |
| Our DFT code | r2scan+rvv10 | 500 | Rb4K1Mg9Au4H27 | 14.657 | 36 | −85063.45295 | 3.2741 6.0069 | −0.001 | 0.0015 |
| Our DFT code | r2scan+rvv10 | 500 | K3Rb12Mg27Au12H81 | 14.657 | 3 | −255190.31829 | 3.2836 5.9976 | −0.008 | 0.0120 |
| Our DFT code | r2scan+rvv10 (spin) | 500 | K3Rb12Mg27Au12H81 | 14.657 | 3 | −255190.31829 | 3.2836 5.9976 | −0.008 | 0.0121 |
| Our DFT code | r2scan+rvv10 | 500 | Rb12K3Mg27Au12H81 | 14.657 | 3 | −255190.31344 | 3.2850 5.9968 | −0.005 | 0.0141 |
| Our DFT code | r2scan+rvv10 (spin) | 500 | Rb12K3Mg27Au12H81 | 14.657 | 3 | −255190.31344 | 3.2850 5.9968 | −0.005 | 0.0141 |
| Our DFT code | r2scan+rvv10 | 500 | Rb12K3Mg27Au12H81 | 14.657 | 3 | −255190.30684 | 3.2733 6.0091 | −0.026 | 0.0051 |
| Our DFT code | r2scan+rvv10 (spin) | 500 | Rb12K3Mg27Au12H81 | 14.657 | 3 | −255190.30684 | 3.2733 6.0091 | −0.026 | 0.0051 |
| Our DFT code | r2scan+rvv10 | 500 | Rb4K1Mg9Au4H27 | 14.657 | 19 | −85063.45293 | 3.2741 6.0069 | −0.001 | 0.0015 |
| Our DFT code | r2scan+rvv10 | 500 | Rb4K1Mg9Au4H27 | 14.657 | 10 | −85063.45282 | 3.2741 6.0069 |  |  |
| Our DFT code | r2scan+rvv10 | 500 | Rb4K1Mg9Au4H27 | 14.657 | 10 | −85063.45282 | 3.2742 6.0069 |  |  |
| Our DFT code | r2scan+rvv10 | 500 | Rb4K1Mg9Au4H27 | 14.657 | 7 | −85063.45282 | 3.2740 6.0068 | −0.001 | 0.0017 |
| Our DFT code | r2scan+rvv10 | 500 | K3Rb12Mg27Au12H81 | 14.657 | 7 | −255190.31860 | 3.2838 5.9977 | −0.008 | 0.0120 |
| Our DFT code | r2scan+rvv10 | 500 | Rb12K3Mg27Au12H81 | 14.657 | 7 | −255190.31377 | 3.2851 5.9969 | −0.005 | 0.0143 |
| Our DFT code | r2scan+rvv10 | 500 | Rb12K3Mg27Au12H81 | 14.657 | 7 | −255190.30722 | 3.2735 6.0092 | −0.026 | 0.0051 |
| Our DFT code | r2scan+rvv10 | 500 | Rb12K3Mg27Au12H81 | 14.657 | 3 | −255190.35845 | 3.2743 6.0074 | 0.000 | 0.0081 |
| Our DFT code | r2scan+rvv10 | 500 | Rb12Mg27K3Au12H81 | 14.657 | 3 | −255187.38204 | 3.5622 6.1126 | 0.224 | 0.0065 |
| Our DFT code | r2scan+rvv10 (spin) | 500 | Rb12Mg27K3Au12H81 | 14.657 | 3 | −255187.38204 | 3.5622 6.1126 | 0.224 | 0.0065 |
| Our DFT code | r2scan+rvv10 | 500 | Rb12Au12K3Mg27H81 | 14.657 | 3 | −255187.19932 | 3.2594 5.9474 | 0.225 | 0.0077 |
| Our DFT code | r2scan+rvv10 (spin) | 500 | Rb12Au12K3Mg27H81 | 14.657 | 3 | −255187.19932 | 3.2594 5.9474 | 0.225 | 0.0076 |
| Our DFT code | r2scan+rvv10 | 500 | Rb12Au12K3Mg27H81 | 14.657 | 3 | −255187.24516 | 3.5289 5.9685 | −0.029 | 0.0065 |
| Our DFT code | r2scan+rvv10 (spin) | 500 | Rb12Au12K3Mg27H81 | 14.657 | 3 | −255187.24516 | 3.5289 5.9685 | −0.029 | 0.0065 |
| Our DFT code | r2scan+rvv10 | 500 | Rb12Mg27K3Au12H81 | 14.657 | 7 | −255187.38155 | 3.5624 6.0644 | 0.224 | 0.0064 |
| Our DFT code | r2scan+rvv10 | 500 | Rb12Au12K3Mg27H81 | 14.657 | 7 | −255187.24703 | 3.5212 5.9769 | −0.030 | 0.0063 |
| Our DFT code | r2scan+rvv10 | 500 | Rb12K3Mg27Au12H81 | 14.657 | 3 | −255190.35843 | 3.2752 6.0073 | −0.000 | 0.0072 |
